# Charges and bonding: Ta5Sb4As5Se8N18, polymorph S2

Calculated with VASP (r²SCAN+rVV10 and r²SCAN).

The nominal charges in Ta5Sb4As5Se8N18 are Ta +5, Sb +5, As +5, Se -2 and N -3.

Charges and bonding of Ta5Sb4As5Se8N18 in polymorph S2
Structure: S2 (P1), 40 atoms
Method: Bader basins of the density in r²SCAN with rVV10, by critic2

Bader charges (e) and basin volumes (Å³), as each element's mean (± is the change with lighter settings, and at least 0.01)
Ta: +2.07 ± 0.01, nominal charge +5, volume 12.3, sites from +1.54 to +2.37
Sb: +0.56 ± 0.01, nominal charge +5, volume 29.4, sites from +0.25 to +0.81
As: -0.12 ± 0.01, nominal charge +5, volume 27.3, sites from -0.28 to -0.04
Se: -0.73 ± 0.01, nominal charge -2, volume 29.6, sites from -0.89 to -0.58
N: -0.34 ± 0.01, nominal charge -3, volume 18.0, sites from -1.57 to +0.02
Nominal charges are assumed with the formula, for every polymorph alike, and need not be this structure's oxidation states

Hirshfeld charges (e), as each element's mean
Ta +0.35, Sb +0.17, As 0.00, Se -0.14, N -0.07

Least density on the line between neighbours (e/Å³), as a mean, with their mean distance and the ELF there
N–N: 4.81 at 1.10 Å, ELF 0.87
Ta–N: 0.84 at 2.07 Å, ELF 0.39
As–As: 0.56 at 2.45 Å, ELF 0.76
Sb–As: 0.46 at 2.68 Å, ELF 0.74
Sb–Se: 0.42 at 2.71 Å, ELF 0.54
Ta–Se: 0.40 at 2.71 Å, ELF 0.42
As–Se: 0.38 at 2.63 Å, ELF 0.44
Ta–As: 0.33 at 2.81 Å, ELF 0.42

Range of the smooth density's electrostatic energy at the nuclei, among each element's sites (eV; not core levels: no exchange, correlation or one-centre terms)
Ta 0.99, Sb 0.38, As 0.86, Se 0.98, N 3.11

Wall time and hardware
Rough PBE steps, only to start the orbitals (for the charges), in VASP at 600 eV, 40 atoms of S2 (P1), 32 k-points, 208 bands: 1632 s on 16 CPU cores (AMD EPYC)
r²SCAN+rVV10, self-consistent (for the charges), in VASP at 600 eV, 40 atoms of S2 (P1), 32 k-points, 208 bands: 2637 s on 16 CPU cores (AMD EPYC)
r²SCAN+rVV10, ELF of converged orbitals (for the charges), in VASP at 600 eV, 40 atoms of S2 (P1), 32 k-points, 208 bands: 39 s on 16 CPU cores (AMD EPYC)
Rough PBE steps, only to start the orbitals (for the charges' error bars), in VASP at 500 eV, 40 atoms of S2 (P1), 8 k-points, 205 bands: 287 s on 16 CPU cores (AMD EPYC)
r²SCAN, self-consistent (for the charges' error bars), in VASP at 500 eV, 40 atoms of S2 (P1), 8 k-points, 205 bands: 404 s on 16 CPU cores (AMD EPYC)
Bader basins in critic2, 40 atoms of S2 (P1), grid 54×180×320: 12.2 s with 16 CPU threads (AMD EPYC)
Hirshfeld charges in critic2, 40 atoms of S2 (P1), grid 54×180×320: 18.6 s with 16 CPU threads (AMD EPYC)
